# Thermal expansion and heat capacity: Zn4HI7, polymorph S12

The nominal charges in Zn4HI7 are Zn +2, H -1 and I -1.

Thermal expansion and heat capacity of polymorph S12, from harmonic phonons in the learned potential
| At 300 K | Value | Error bar | The bar covers |
| --- | --- | --- | --- |
| Volume expansion, first order (10⁻⁶/K) | 70.6 | ±0.2 | supercell, mesh and strain |
| Grüneisen parameter, αBV/Cv | 0.70 | ±0.01 | supercell, mesh and strain |
| Cp (J/(K mol of atoms)) | 23.26 | ±0.01 | supercell, mesh and strain; the expansion's bar |
| Vibrational entropy (J/(K mol of atoms)) | 44.95 | ±0.08 | supercell, mesh and strain |
| Static bulk modulus (GPa) | 11.4 | ±0.1 | supercell, mesh and strain |
| Cp (J/(g K)) | 0.243 | ±0.001 | supercell, mesh and strain; the expansion's bar |
| Debye temperature of the hot limit, from the mean square frequency (K) | 661 | not calculated | nothing |

Linear expansion of S12 at 300 K, to first order (10⁻⁶/K)
| Run | Along a | Along b | Along c | Least principal value | Middle | Greatest |
| --- | --- | --- | --- | --- | --- | --- |
| Main | 26.5 | 31.0 | 11.9 | 9.7 | 25.7 | 35.2 |
| Repeated with other settings | 26.7 | 31.8 | 11.2 | 8.2 | 25.9 | 36.6 |

Against temperature
| T (K) | Volume expansion, first order (10⁻⁶/K) | Volume expansion, quasi-harmonic over volume (10⁻⁶/K) | Cp, first order (J/(g K)) | Bulk modulus, quasi-harmonic over volume (GPa) |
| --- | --- | --- | --- | --- |
| 100 | 63.9 | none | 0.195 | none |
| 200 | 69.1 | none | 0.231 | none |
| 300 | 70.6 | none | 0.243 | none |
| 400 | 71.4 | none | 0.249 | none |
| 600 | 72.4 | none | 0.258 | none |

Sources of the error bar on the first-order volume expansion of S12, added in quadrature
| Source | Arithmetic | Change (10⁻⁶/K) |
| --- | --- | --- |
| supercell, mesh and strain | 70.71 − 70.55 | 0.16 |

Limits and warnings
No bar covers anharmonicity beyond the quasi-harmonic level or the functional's error.
For S12 the route over volume gave too little to compare with, so the expansion's bar lacks the two theories' difference, which may be its largest part.
With the force constants interpolated between the supercell's own wave vectors, S12 has imaginary modes down to 0.08i THz, which are left out of any sum that meets them. At q = (0, 1/8, 0) in the conventional cell's reciprocal axes, interpolation gives 0.08i THz, and a supercell that holds that wave vector gives 0.14 THz. So that mode is an artefact of the interpolation.
In S12 42% of the rms force at 600 K isn't harmonic, so its values at that temperature and above are rough.
No separate long-range electric term is added to the phonons, so the splitting of longitudinal from transverse optical modes is missing at Γ and rough near it.
Values above room temperature assume that the phase survives.

Wall time and hardware
The relaxation and the phonons at rest, under strain and at each volume, with their tests, in the learned potential, for S12 (24 atoms in the cell): 15 s on one H100 and 20 CPU cores, both shared with up to five other calculations.

Further known sources of error: the form of the fit or interpolation.
